# A search for the easiest hydrolysis for F1-1: K16CaPb11Br32O4

Its self-consistent runs, the preliminary ones and those for corrections included. Energies and band edges depend on the cutoff and k-points, and different programs and functionals share no zero
| Program | Functional | Cutoff (eV) | Cell | Å³/atom | k-points | Energy (eV) | Pressure (GPa) | Largest force (eV/Å) |
| --- | --- | --- | --- | --- | --- | --- | --- | --- |
| VASP | r2scan+rvv10 (spin) | 500 | K1Br1 | 36.099 | 8 | −25.18646 |  | 0.0000 |
| VASP | r2scan+rvv10 | 600 | K1Br1 | 34.927 | 8 | −25.19224 | 0.014 | 0.0000 |
| VASP | r2scan+rvv10 | 600 | K1Br1 | 34.927 | 20 | −25.19265 | 0.019 | 0.0000 |
| VASP | r2scan+rvv10 (spin) | 500 | K4Pb8Br20 | 32.580 | 5 | −780.31902 |  | 0.0460 |
| VASP | r2scan+rvv10 | 600 | K4Pb8Br20 | 31.246 | 3 | −780.49925 | −0.001 | 0.0150 |
| VASP | r2scan+rvv10 | 600 | K4Pb8Br20 | 31.246 | 10 | −780.49848 | 0.005 | 0.0187 |
| VASP | r2scan+rvv10 (spin) | 500 | Pb12Br8O8 | 26.248 | 6 | −852.57243 |  | 0.0310 |
| VASP | r2scan+rvv10 | 600 | Pb12Br8O8 | 25.278 | 3 | −852.62087 | 0.001 | 0.0035 |
| VASP | r2scan+rvv10 | 600 | Pb12Br8O8 | 25.279 | 12 | −852.67798 | −0.047 | 0.0152 |
| VASP | r2scan+rvv10 (spin) | 500 | Br2Ca1O2Pb2 | 25.223 | 13 | −173.07830 |  | 0.0782 |
| VASP | r2scan+rvv10 | 600 | Br2Ca1O2Pb2 | 23.853 | 9 | −173.12660 | 0.025 | 0.0097 |
| VASP | r2scan+rvv10 | 600 | Br2Ca1O2Pb2 | 23.853 | 40 | −173.12955 | 0.001 | 0.0109 |
| VASP | r2scan+rvv10 | 600 | O1H2 | 650.000 | 1 | −15.06425 | −0.002 | 0.0013 |
| VASP | r2scan+rvv10 | 600 | O1H2 | 650.000 | 1 | −15.06426 | −0.002 | 0.0012 |
| VASP | r2scan+rvv10 | 600 | H1Br1 | 975.000 | 1 | −16.70240 | −0.000 | 0.0005 |
| VASP | r2scan+rvv10 (spin) | 500 | Br2Ca2H2O2 | 17.301 | 10 | −85.52359 |  | 0.1654 |
| VASP | r2scan+rvv10 | 600 | Br2Ca2H2O2 | 16.998 | 8 | −85.54711 | 0.038 | 0.0140 |
| VASP | r2scan+rvv10 | 600 | Br2Ca2H2O2 | 16.998 | 20 | −85.55383 | −0.059 | 0.0146 |
| VASP | r2scan+rvv10 (spin) | 500 | H4Pb4Br4O4 | 19.670 | 8 | −330.22504 |  | 0.1262 |
| VASP | r2scan+rvv10 | 600 | H4Pb4Br4O4 | 18.689 | 6 | −330.32607 | 0.093 | 0.0111 |
| VASP | r2scan+rvv10 | 600 | H4Pb4Br4O4 | 18.689 | 22 | −330.33264 | 0.081 | 0.0133 |
| VASP | r2scan+rvv10 (spin) | 500 | Ca1H2O2 | 11.031 | 17 | −40.26302 |  | 0.1283 |
| VASP | r2scan+rvv10 | 600 | Ca1H2O2 | 10.459 | 14 | −40.29816 | −0.026 | 0.0083 |
| VASP | r2scan+rvv10 | 600 | Ca1H2O2 | 10.459 | 60 | −40.29771 | −0.125 | 0.0090 |
